# Searches of neighbouring compositions: Ca2Mn2Al6Fe5HgO20

DFT here is VASP in r²SCAN+rVV10. “The potential” is a learned interatomic potential.

The lowest states of the two searches for CaMnAl3Fe3HgO11, in the potential:
group  atoms  Å³/atom  meV/atom
P1        40    11.59       0.0
P1        20    11.58       0.4
P1        40    11.56       0.6
P1        40    11.57       1.3
P1        40    11.56       1.5
P1        40    11.56       1.9
P1        40    11.90      33.1
P1        40    11.92      33.5
P1        40    12.18      33.6
P1        40    12.18      33.7
P1        40    12.19      33.8
P1        40    12.10      34.9

The lowest of them:
P1; a 5.661, b 9.110, c 9.902, α 68.7, β 89.9, γ 77.8
Ca 0.113 0.371 0.311
Ca 0.618 0.378 0.807
Mn 0.418 0.042 0.579
Mn 0.132 0.393 0.623
Al 0.838 0.735 0.022
Al 0.404 0.045 0.254
Al 0.899 0.048 0.408
Al 0.338 0.744 0.856
Al 0.333 0.738 0.519
Al 0.826 0.748 0.352
Fe 0.908 0.042 0.088
Fe 0.639 0.381 0.129
Fe 0.141 0.393 0.985
Fe 0.910 0.047 0.745
Fe 0.394 0.055 0.920
Fe 0.628 0.395 0.479
Hg 0.878 0.665 0.713
Hg 0.371 0.660 0.212
O 0.730 0.040 0.256
O 0.201 0.078 0.386
O 0.379 0.794 0.669
O 0.260 0.003 0.110
O 0.359 0.271 0.155
O 0.760 0.282 0.335
O 0.865 0.276 0.029
O 0.533 0.810 0.951
O 0.902 0.522 0.081
O 0.029 0.809 0.885
O 0.406 0.528 0.945
O 0.239 0.048 0.758
O 0.726 0.078 0.910
O 0.881 0.805 0.163
O 0.795 0.999 0.587
O 0.837 0.276 0.651
O 0.262 0.290 0.854
O 0.370 0.287 0.509
O 0.027 0.812 0.445
O 0.417 0.529 0.578
O 0.516 0.822 0.378
O 0.878 0.535 0.423
Ca has 6 O at 2.24–2.48 Å; Mn has 5 O at 2.04–2.24 Å; Al has 4 or 5 O at 1.74–2.01 Å; Fe has 5 O at 1.85–2.12 Å; Hg has 4 or 5 O at 2.71–3.26 Å (uncounted ones from 3.27).

The lowest states of the two searches for Ca2MnAl5Fe4HgO16, in the potential:
group  atoms  Å³/atom  meV/atom
Cm        58    13.74       0.0
Cm        58    13.74       0.9
P1        58    13.49       4.0
P1        58    13.47       7.1
P1        58    13.77       7.4
Cmc21     58    13.88       8.9
P1        58    13.49      20.7
P1        58    13.77      20.9
P1        58    13.66      21.0
P1        58    13.73      23.2
P1        58    13.61      23.3
P1        58    13.82      23.4

The lowest of them:
Cm; a 10.294, b 6.013, c 25.771, α 90.0, β 92.5, γ 90.0
Ca 2a 0.497 0.000 0.077
Ca 2a 0.486 0.000 0.576
Ca 2a 0.832 0.000 0.100
Ca 2a 0.133 0.000 0.879
Mn 2a 0.163 0.000 0.606
Mn 2a 0.786 0.000 0.394
Al 2a 0.179 0.000 0.272
Al 2a 0.851 0.000 0.771
Al 2a 0.975 0.000 0.495
Al 4b 0.720 0.744 0.500
Al 2a 0.991 0.000 0.999
Al 4b 0.745 0.756 0.993
Al 2a 0.823 0.000 0.900
Al 2a 0.139 0.000 0.402
Fe 2a 0.183 0.000 0.741
Fe 2a 0.845 0.000 0.244
Fe 4b 0.588 0.756 0.183
Fe 2a 0.345 0.000 0.185
Fe 4b 0.426 0.243 0.682
Fe 2a 0.669 0.000 0.681
Hg 2a 0.600 0.000 0.315
Hg 2a 0.526 0.000 0.821
O 4b 0.425 0.770 0.144
O 2a 0.657 0.000 0.144
O 4b 0.582 0.237 0.640
O 2a 0.340 0.000 0.643
O 4b 0.255 0.222 0.239
O 2a 0.027 0.000 0.236
O 4b 0.772 0.775 0.738
O 2a 0.999 0.000 0.738
O 4b 0.403 0.274 0.024
O 2a 0.675 0.000 0.020
O 4b 0.561 0.729 0.522
O 2a 0.287 0.000 0.530
O 2a 0.514 0.000 0.228
O 2a 0.513 0.000 0.722
O 4b 0.743 0.766 0.925
O 2a 0.976 0.000 0.933
O 4b 0.717 0.730 0.433
O 2a 0.977 0.000 0.426
O 2a 0.171 0.000 0.151
O 2a 0.839 0.000 0.651
O 2a 0.868 0.000 0.837
O 2a 0.164 0.000 0.337
O 2a 0.165 0.000 0.011
O 2a 0.807 0.000 0.514
Ca has 3 or 6 O at 2.16–2.57 Å; Mn has 3 or 4 O at 2.01–2.40 Å; Al has 4 O at 1.68–1.82 Å; Fe has 3 or 6 O at 1.89–2.23 Å; Hg has 1 O at 2.37–2.55 Å.

The lowest states of the two searches for CaMnAl3Fe2HgO10, in the potential:
group  atoms  Å³/atom  meV/atom
P1        36    11.05       0.0
P1        36    11.16       3.5
P1        36    11.14       3.6
P1        36    11.23       4.3
P1        36    11.39       6.6
P1        36    11.17       6.8
P1        36    11.79       9.5
P1        36    11.77       9.7
P1        36    11.89      11.4
P1        36    11.79      12.5
P1        36    11.91      13.7
P1        36    11.81      13.9

The lowest of them:
P1; a 5.210, b 5.519, c 13.872, α 90.0, β 86.5, γ 88.1
Ca 0.547 0.684 0.354
Ca 0.051 0.160 0.355
Mn 0.995 0.564 0.982
Mn 0.584 0.269 0.746
Al 0.500 0.781 0.130
Al 0.518 0.286 0.003
Al 0.062 0.571 0.725
Al 0.562 0.222 0.220
Al 0.019 0.070 0.125
Al 0.051 0.615 0.215
Fe 0.086 0.079 0.593
Fe 0.027 0.645 0.485
Fe 0.567 0.757 0.598
Fe 0.537 0.203 0.490
Hg 0.074 0.055 0.859
Hg 0.513 0.801 0.870
O 0.185 0.336 0.505
O 0.688 0.507 0.507
O 0.609 0.590 0.024
O 0.182 0.249 0.026
O 0.916 0.650 0.840
O 0.296 0.013 0.213
O 0.555 0.219 0.351
O 0.933 0.765 0.639
O 0.397 0.515 0.206
O 0.968 0.271 0.704
O 0.831 0.983 0.490
O 0.320 0.853 0.494
O 0.142 0.765 0.089
O 0.659 0.086 0.085
O 0.671 0.211 0.889
O 0.898 0.325 0.204
O 0.048 0.623 0.348
O 0.399 0.584 0.705
O 0.779 0.835 0.215
O 0.452 0.081 0.635
Ca has 7 O at 2.37–2.65 Å; Mn has 4 O at 2.02–2.08 Å; Al has 4 to 6 O at 1.75–2.17 Å; Fe has 5 or 6 O at 1.89–2.27 Å (uncounted ones from 2.36); Hg has 4 O at 2.25–2.69 Å.

The lowest states of the two searches for CaMnAl5Fe4HgO15, in the potential:
group  atoms  Å³/atom  meV/atom
P1        27    11.17       0.0
P1        54    11.14       1.0
P1        54    12.16       1.2
P1        27    11.20       1.9
P1        54    12.06       2.1
P1        54    12.24       3.0
P1        54    12.30       3.5
P1        54    11.20       3.7
P1        54    12.22       4.5
P1        54    12.15       4.5
P1        27    10.77       4.6
P1        27    10.92       4.9

The lowest of them:
P1; a 5.405, b 5.435, c 12.127, α 102.5, β 90.1, γ 119.1
Ca 0.126 0.575 0.353
Mn 0.580 0.550 0.847
Al 0.808 0.945 0.407
Al 0.987 0.695 0.086
Al 0.480 0.276 0.409
Al 0.313 0.359 0.082
Al 0.877 0.415 0.637
Fe 0.246 0.878 0.847
Fe 0.202 0.066 0.633
Fe 0.533 0.748 0.631
Fe 0.911 0.222 0.848
Hg 0.656 0.047 0.122
O 0.253 0.058 0.130
O 0.842 0.061 0.555
O 0.132 0.998 0.366
O 0.616 0.957 0.923
O 0.614 0.185 0.736
O 0.661 0.646 0.126
O 0.154 0.667 0.559
O 0.547 0.583 0.365
O 0.952 0.588 0.938
O 0.896 0.790 0.738
O 0.081 0.478 0.146
O 0.547 0.363 0.558
O 0.705 0.152 0.346
O 0.251 0.266 0.933
O 0.180 0.443 0.739
Ca has 5 O at 2.26–2.43 Å; Mn has 6 O at 2.11–2.28 Å; Al has 4 or 6 O at 1.72–2.09 Å; Fe has 5 or 6 O at 1.94–2.29 Å; Hg has 5 O at 2.21–2.63 Å.

The lowest states of the two searches for CaMn2Al4Fe4HgO15, in the potential:
group  atoms  Å³/atom  meV/atom
P1        54    13.72       0.0
P1        54    13.72       0.2
P1        54    13.72       0.3
P1        54    13.72       0.3
P1        54    13.73       0.3
P1        27    13.76       1.8
P1        54    13.75       1.8
P1        27    13.76       1.8
P1        27    13.75       1.8
P1        27    13.76       1.8
P1        27    13.75       3.9
P1        27    13.72       5.3

The lowest of them:
P1; a 5.347, b 9.267, c 15.251, α 101.3, β 90.0, γ 90.0
Ca 0.261 0.381 0.444
Ca 0.762 0.916 0.542
Mn 0.099 0.467 0.205
Mn 0.598 0.828 0.782
Mn 0.598 0.967 0.199
Mn 0.097 0.329 0.787
Al 0.599 0.491 0.769
Al 0.597 0.308 0.223
Al 0.095 0.657 0.767
Al 0.097 0.140 0.222
Al 0.101 0.988 0.762
Al 0.101 0.806 0.217
Al 0.599 0.157 0.763
Al 0.598 0.639 0.218
Fe 0.264 0.705 0.401
Fe 0.766 0.543 0.402
Fe 0.266 0.754 0.584
Fe 0.762 0.592 0.585
Fe 0.758 0.189 0.402
Fe 0.275 0.025 0.401
Fe 0.774 0.272 0.585
Fe 0.258 0.109 0.584
Hg 0.592 0.939 0.992
Hg 0.115 0.370 0.994
O 0.465 0.602 0.491
O 0.628 0.452 0.651
O 0.087 0.524 0.342
O 0.478 0.460 0.184
O 0.286 0.524 0.800
O 0.075 0.266 0.652
O 0.586 0.771 0.644
O 0.611 0.348 0.342
O 0.907 0.272 0.188
O 0.219 0.835 0.801
O 0.964 0.695 0.494
O 0.077 0.634 0.650
O 0.581 0.666 0.335
O 0.405 0.155 0.187
O 0.786 0.646 0.805
O 0.967 0.104 0.493
O 0.117 0.948 0.643
O 0.579 0.029 0.335
O 0.979 0.962 0.184
O 0.790 0.022 0.794
O 0.354 0.897 0.491
O 0.588 0.127 0.645
O 0.127 0.845 0.334
O 0.411 0.770 0.180
O 0.714 0.334 0.804
O 0.853 0.400 0.494
O 0.467 0.193 0.492
O 0.089 0.172 0.341
O 0.910 0.651 0.185
O 0.291 0.142 0.800
Ca has 6 O at 2.30–2.44 Å; Mn has 4 O at 2.03–2.07 Å; Al has 4 O at 1.75–1.78 Å; Fe has 6 O at 1.88–2.25 Å.

The lowest states of the two searches for Ca2Mn2Al4Fe4HgO16, in the potential:
group  atoms  Å³/atom  meV/atom
P1        58    12.37       0.0
P1        58    12.37       4.9
P1        58    12.30       6.4
P1        58    13.18       6.8
P1        58    12.31       7.1
P1        58    12.29       7.2
P1        58    12.49      36.4
P1        58    12.59      37.4
P1        58    12.30      38.5
P1        58    12.76      38.8
P1        58    12.41      39.7
P1        58    12.72      40.1

The lowest of them:
P1; a 5.403, b 7.964, c 17.688, α 84.7, β 89.3, γ 71.2
Ca 0.848 0.727 0.250
Ca 0.726 0.724 0.889
Ca 0.165 0.215 0.977
Ca 0.330 0.825 0.347
Mn 0.955 0.743 0.665
Mn 0.738 0.019 0.538
Mn 0.967 0.302 0.289
Mn 0.441 0.537 0.209
Al 0.117 0.988 0.810
Al 0.096 0.967 0.149
Al 0.639 0.331 0.856
Al 0.097 0.398 0.786
Al 0.193 0.826 0.986
Al 0.494 0.637 0.733
Al 0.535 0.418 0.023
Al 0.002 0.390 0.135
Fe 0.730 0.013 0.379
Fe 0.661 0.796 0.070
Fe 0.608 0.014 0.749
Fe 0.432 0.779 0.544
Fe 0.512 0.147 0.192
Fe 0.623 0.436 0.422
Fe 0.206 0.149 0.456
Fe 0.019 0.619 0.470
Hg 0.849 0.323 0.614
Hg 0.344 0.330 0.609
O 0.820 0.715 0.553
O 0.307 0.379 0.088
O 0.213 0.970 0.907
O 0.953 0.765 0.378
O 0.622 0.541 0.323
O 0.474 0.641 0.987
O 0.259 0.938 0.062
O 0.117 0.994 0.533
O 0.776 0.148 0.806
O 0.025 0.103 0.370
O 0.840 0.539 0.725
O 0.675 0.308 0.216
O 0.152 0.154 0.183
O 0.652 0.982 0.647
O 0.147 0.454 0.229
O 0.445 0.827 0.783
O 0.852 0.329 0.058
O 0.975 0.398 0.453
O 0.510 0.928 0.451
O 0.896 0.793 0.990
O 0.238 0.785 0.218
O 0.905 0.415 0.870
O 0.378 0.612 0.477
O 0.380 0.477 0.791
O 0.716 0.597 0.151
O 0.345 0.689 0.643
O 0.769 0.966 0.144
O 0.243 0.171 0.770
O 0.508 0.304 0.943
O 0.536 0.226 0.441
O 0.563 0.007 0.289
O 0.953 0.835 0.781
Ca has 5 or 7 O at 2.20–2.68 Å (uncounted ones from 2.70); Mn has 4 or 5 O at 1.85–2.36 Å (uncounted ones from 2.26); Al has 4 or 5 O at 1.71–2.03 Å; Fe has 4 or 5 O at 1.85–2.17 Å; Hg has 5 O at 2.71–3.22 Å.
